# Inelastic neutron scattering: K4CrIr2O8, polymorph S6

The nominal charges in K4CrIr2O8 are K +1, Cr +4, Ir +4 and O -2.

Inelastic neutron scattering of polymorph S6: peaks of a powder's coherent one-phonon spectrum at 20 K, from the learned potential's phonons, averaged over Q from 2 to 10 1/Å
A peak is a bin, 1.30 meV wide, that stands over three combined standard errors above the dip between it and any higher one. The search starts after the first bin that lies wholly above 0.1 THz, and at most the ten highest are listed.
| Energy (meV) | THz | S (fm² per meV and atom) | Standard error of S over ten batches of directions |
| --- | --- | --- | --- |
| 4.5 | 1.10 | 0.2022 | ±0.0065 |
| 11.0 | 2.67 | 0.1727 | ±0.0032 |
| 18.8 | 4.56 | 0.0840 | ±0.0015 |
| 21.4 | 5.18 | 0.0873 | ±0.0017 |
| 24.0 | 5.81 | 0.0549 | ±0.0019 |
| 33.1 | 8.01 | 0.0357 | ±0.0013 |
| 43.5 | 10.52 | 0.0484 | ±0.0013 |
| 50.0 | 12.10 | 0.0438 | ±0.0007 |
| 59.1 | 14.30 | 0.0350 | ±0.0012 |
| 73.4 | 17.75 | 0.0277 | ±0.0007 |

Limits and warnings
The bars cover the sampling alone. Incoherent scattering, absorption, scattering by several phonons and the modes' widths are left out, as is which Q and E an instrument can reach.
In S6 43% of the rms force at 600 K isn't harmonic, so its values at that temperature and above are rough.
For K in S6 41% of the rms force isn't harmonic at 300 K, so that element's motion is rough from there.
No separate long-range electric term is added to the phonons, so the splitting of longitudinal from transverse optical modes is missing at Γ and rough near it.
Neutrons are strongly absorbed by natural Ir, and that absorption is left out.
The potential has no spins, and magnetic scattering is left out.

Wall time and hardware
The phonons, the pair distributions and the neutron spectra together, in the learned potential, for S6 (30 atoms in the cell): 49 s on one H100 and 20 CPU cores, both shared with up to five other calculations.
